# The study of a defect for F2-1: TiSi3PbSe9

Its self-consistent runs, the preliminary ones and those for corrections included. Energies and band edges depend on the cutoff and k-points, and different programs and functionals share no zero. A gap that is reported also takes in k-points off these meshes
| Program | Functional | Cutoff (eV) | Cell | Å³/atom | k-points | Energy (eV) | Band edges on its mesh (eV) | Pressure (GPa) | Largest force (eV/Å) |
| --- | --- | --- | --- | --- | --- | --- | --- | --- | --- |
| Our DFT code | r2scan+rvv10 | 500 | Pb4Ti4Si12Se36 | 26.591 | 5 | −262549.63234 | 6.0089 6.8569 | −0.054 | 0.0220 |
| Our DFT code | r2scan+rvv10 | 500 | Pb4Ti4Si12Se36 | 26.512 | 10 | −262549.63658 | 6.0537 6.8892 | −0.001 | 0.0016 |
| Our DFT code | r2scan+rvv10 | 500 | Pb4Ti4Si12Se36 | 26.512 | 20 | −262549.63538 | 6.0561 6.8883 | −0.000 | 0.0015 |
| Our DFT code | r2scan+rvv10 | 500 | Pb4Ti4Si12Se36 | 26.512 | 19 | −262549.63509 | 6.0561 6.8888 | −0.000 | 0.0014 |
| Our DFT code | r2scan (the frozen core as stored) | 500 | Pb4Ti4Si12Se36 | 26.512 | 5 | −262618.93900 | 6.0644 6.9050 | 0.685 | 0.0732 |
| Our DFT code | r2scan (the frozen core as stored) | 500 | Pb4Ti4Si12Se36 | 26.512 | 19 | −262618.93918 | 6.0672 6.9056 | 0.685 | 0.0738 |
| Our DFT code | r2scan (the frozen core as stored) | 500 | Pb4Ti4Si12Se36 | 26.512 | 19 | −262618.93918 | 6.0672 6.9056 |  |  |
| Our DFT code | hse06 (the frozen core as stored) | 500 | Pb4Ti4Si12Se36 | 26.512 | 2 | −262245.03434 | 5.8615 7.2412 |  |  |
| Our DFT code | r2scan (the frozen core as stored) | 500 | Pb4Ti4Si12Se36 | 26.512 | 11 | −262618.93877 | 6.0646 6.9048 | 0.685 | 0.0739 |
| VASP | r2scan | 330 | Pb4Ti4Si12Se36 | 26.512 | 11 | −933.61032 |  | 0.633 | 0.0504 |
| VASP | r2scan+rvv10 | 330 | Pb4Ti4Si12Se36 | 26.512 | 11 | −924.37330 |  | 0.015 | 0.0360 |
| Our DFT code | r2scan | 500 | Pb4Ti4Si12Se36 | 26.512 | 5 | −262618.93388 | 6.0675 6.9083 | 0.731 | 0.0578 |
| Our DFT code | r2scan | 500 | Pb4Ti4Si12Se36 | 26.512 | 19 | −262618.93405 | 6.0703 6.9089 | 0.731 | 0.0583 |
| Our DFT code | r2scan | 500 | Pb4Ti4Si12Se36 | 26.512 | 11 | −262618.93365 | 6.0677 6.9080 |  |  |
| VASP | r2scan+rvv10 | 330 | Pb1 | 31.126 | 72 | −55.90017 |  | −1.177 | 0.0000 |
| VASP | r2scan+rvv10 | 330 | Sc2 | 24.910 | 100 | −22.16863 |  | −0.571 | 0.0000 |
| VASP | r2scan+rvv10 | 330 | Si2 | 20.168 | 22 | −17.40249 |  | −0.730 | 0.0000 |
| VASP | r2scan+rvv10 | 330 | Ti2 | 17.303 | 120 | −25.39719 |  | −1.131 | 0.0000 |
| Our DFT code | r2scan+rvv10 (spin) | 500 | Si4Se8 | 28.550 | 14 | −46374.91010 | 3.8923 6.7499 | −0.644 | 0.0565 |
| Our DFT code | r2scan+rvv10 | 500 | Si4Se8 | 26.751 | 9 | −46374.98345 | 4.6662 7.4173 | −0.075 | 0.0313 |
| Our DFT code | r2scan+rvv10 | 500 | Si4Se8 | 26.598 | 9 | −46374.98595 | 4.7342 7.4700 | −0.007 | 0.0026 |
| Our DFT code | r2scan+rvv10 | 500 | Si4Se8 | 26.598 | 44 | −46374.98987 | 4.7450 7.3357 | −0.010 | 0.0036 |
| Our DFT code | r2scan+rvv10 (spin) | 500 | Ti1Se2 | 23.178 | 28 | −13461.18686 |  | −1.145 | 0.0436 |
| Our DFT code | r2scan+rvv10 | 500 | Ti1Se2 | 22.038 | 31 | −13461.20893 |  | 0.005 | 0.0022 |
| Our DFT code | r2scan+rvv10 (spin) | 420 | Ti1Se2 | 22.038 | 69 | −13461.20657 |  | 0.045 | 0.0128 |
| Our DFT code | r2scan+rvv10 | 420 | Ti1Se2 | 22.038 | 69 | −13461.20657 |  | 0.044 | 0.0130 |
| Our DFT code | r2scan+rvv10 | 500 | Ti1Se2 | 22.038 | 348 | −13461.20764 |  | 0.072 | 0.0132 |
| Our DFT code | r2scan+rvv10 (spin) | 420 | Ti1Se2 | 22.038 | 69 | −13460.69168 |  | 0.454 | 0.2330 |
| Our DFT code | r2scan+rvv10 (spin) | 500 | Si4Pb8Se16 | 30.425 | 6 | −185541.20565 | 5.5665 7.6913 | −0.979 | 0.0834 |
| Our DFT code | r2scan+rvv10 | 500 | Si4Pb8Se16 | 28.363 | 6 | −185541.43878 | 6.5296 8.4019 | −0.014 | 0.0216 |
| Our DFT code | r2scan+rvv10 | 500 | Si4Pb8Se16 | 28.365 | 6 | −185541.43970 | 6.5234 8.4214 | −0.000 | 0.0058 |
| Our DFT code | r2scan+rvv10 | 500 | Si4Pb8Se16 | 28.365 | 20 | −185541.45396 | 6.5228 8.4212 | −0.009 | 0.0083 |
| Our DFT code | r2scan+rvv10 (spin) | 500 | Sc8Se12 | 24.318 | 9 | −82880.37763 | 7.8499 8.8198 | −1.192 | 0.0554 |
| Our DFT code | r2scan+rvv10 | 500 | Sc8Se12 | 23.861 | 9 | −82880.41222 | 8.1229 9.0342 | −0.012 | 0.0140 |
| Our DFT code | r2scan+rvv10 | 500 | Sc8Se12 | 23.861 | 27 | −82880.41743 | 8.1226 9.0214 | −0.019 | 0.0166 |
| Our DFT code | r2scan+rvv10 | 500 | Sc8Se12 | 23.861 | 26 | −82880.41773 | 8.1226 9.0214 | −0.019 | 0.0166 |

Its other runs
| Program | Run | Functional | Cutoff or basis | Atoms | k-mesh | Charge | Energy (eV) | Levels round the gap (eV) |
| --- | --- | --- | --- | --- | --- | --- | --- | --- |
| VASP | supercell | pbesol | 300 eV | 112 | one point |  | −572.88781 | 2.326 2.422 3.155 3.184 |
| VASP | supercell | pbesol | 300 eV | 112 | one point | -1 | −569.19284 | 2.354 2.503 3.169 3.205 |
| VASP | supercell | pbesol | 300 eV | 112 | one point | -1 | −569.30007 | 2.363 2.501 3.167 3.206 |
| VASP | supercell | pbesol | 300 eV | 112 | one point | +1 | −574.89959 | 2.353 2.446 3.088 3.227 |
| VASP | supercell | pbesol | 300 eV | 112 | one point | +1 | −574.89785 | 2.353 2.445 3.089 3.231 |
| VASP | supercell | pbesol | 300 eV | 112 | one point | +1 | −574.87720 | 2.371 2.458 3.136 3.244 |
| VASP | supercell | pbesol | 300 eV | 112 | one point | -1 | −569.30323 | 2.358 2.497 3.164 3.201 |
| VASP | supercell | pbesol | 300 eV | 112 | one point |  | −571.80985 | 2.346 2.460 3.159 3.187; 2.317 2.369 2.515 3.166 |
| VASP | supercell | pbesol | 300 eV | 112 | one point |  | −571.81956 | 2.456 3.059 3.223 3.253; 2.385 2.463 3.228 3.258 |
| VASP | supercell | pbesol | 300 eV | 112 | one point |  | −571.81107 | 2.347 2.459 3.160 3.187; 2.316 2.369 2.514 3.166 |
| VASP | supercell | r2scan+rvv10 | 330 eV | 112 | one point |  | −1848.82831 | 2.331 2.438 3.405 3.444 |
| VASP | supercell | r2scan+rvv10 | 330 eV | 112 | one point | -1 | −1845.33361 | 2.366 2.510 3.409 3.454 |
| VASP | supercell | r2scan+rvv10 | 330 eV | 112 | one point | +1 | −1850.95803 | 2.389 2.466 3.362 3.479 |
| VASP | supercell | r2scan+rvv10 | 330 eV | 112 | one point |  | −1847.87317 | 2.338 2.455 3.409 3.436; 2.330 2.390 2.562 3.412 |
| VASP | supercell distorted for a carrier | pbesol | 300 eV | 112 | one point | -1 | −569.15772 | 2.423 2.735 3.171 3.211 |
| VASP | supercell distorted for a carrier | pbesol | 300 eV | 112 | one point | -1 | −568.94558 | 2.449 2.659 3.171 3.215 |
| VASP | supercell distorted for a carrier | pbesol | 300 eV | 112 | one point | -1 | −568.98183 | 2.437 2.964 3.188 3.231 |
| VASP | supercell distorted for a carrier | pbesol | 300 eV | 112 | one point | -1 | −569.18552 | 2.419 2.700 3.169 3.211 |
| VASP | supercell distorted for a carrier | pbesol | 300 eV | 112 | one point | -1 | −568.91702 | 2.463 2.964 3.189 3.231 |
| VASP | supercell distorted for a carrier | r2scan+rvv10 | 330 eV | 112 | one point | -1 | −1844.96076 | 2.477 3.091 3.419 3.466 |
| VASP | supercell distorted for a carrier | r2scan+rvv10 | 330 eV | 112 | one point | -1 | −1844.96727 | 2.469 3.080 3.425 3.472 |
| VASP | supercell distorted for a carrier | r2scan+rvv10 | 330 eV | 112 | one point | -1 | −1844.96087 | 2.470 3.092 3.422 3.470 |
| VASP | supercell | pbesol | 300 eV | 112 | one point | -1 | −569.30523 | 2.363 2.504 3.167 3.206 |
| VASP | supercell | pbesol | 300 eV | 112 | one point | -1 | −569.30568 | 2.362 2.497 3.169 3.207 |
| VASP | supercell | pbesol | 300 eV | 112 | one point | -1 | −569.30516 | 2.362 2.499 3.167 3.208 |
| VASP | supercell | pbesol | 300 eV | 112 | one point |  | −572.12424 | 2.434 3.175 3.234 3.267 |
